# A shear to the peak of the stress for S2: Mn2NiHgO6

Its self-consistent runs, the preliminary ones and those for corrections included. Energies and band edges depend on the cutoff and k-points, and different programs and functionals share no zero. A gap that is reported also takes in k-points off these meshes
| Program | Functional | Cutoff (eV) | Cell | Å³/atom | k-points | Energy (eV) | Band edges on its mesh (eV) | Pressure (GPa) | Largest force (eV/Å) |
| --- | --- | --- | --- | --- | --- | --- | --- | --- | --- |
| Our DFT code | r2scan+rvv10 (spin) | 500 | Hg4Ni4Mn8O24 | 10.502 | 5 | −123539.48475 | 11.0214 12.6601 | −2.054 | 0.4837 |
| Our DFT code | r2scan+rvv10 (spin) | 500 | Hg4Ni4Mn8O24 | 10.407 | 5 | −123539.57820 | 11.2398 12.8561 | −0.003 | 0.0039 |
| Our DFT code | r2scan+rvv10 (spin) | 500 | Hg4Ni4Mn8O24 | 10.407 | 21 | −123539.57873 | 11.2387 12.8297 | −0.003 | 0.0039 |
| Our DFT code | r2scan+rvv10 (spin) | 500 | Hg4Ni4Mn8O24 | 10.407 | 26 | −123539.57267 | 11.2388 12.8018 | 0.021 | 0.0022 |
| Our DFT code | r2scan+rvv10 (spin) | 500 | Hg4Ni4Mn8O24 | 10.511 | 26 | −123539.53230 | 11.0522 12.5927 | −1.899 | 0.0004 |
| Our DFT code | r2scan+rvv10 (spin) | 500 | Hg4Ni4Mn8O24 | 10.511 | 26 | −123539.53227 | 11.0521 12.6019 | −1.899 | 0.0010 |
| Our DFT code | r2scan+rvv10 (spin) | 500 | Hg4Ni4Mn8O24 | 10.511 | 26 | −123539.54112 | 11.0573 12.5635 | −1.634 | 0.0003 |
| Our DFT code | r2scan+rvv10 (spin) | 500 | Hg4Ni4Mn8O24 | 10.407 | 26 | −123539.55806 | 11.2397 12.7888 | 0.015 | 0.0005 |
| Our DFT code | r2scan+rvv10 (spin) | 500 | Hg4Ni4Mn8O24 | 10.407 | 26 | −123539.56889 | 11.2391 12.7903 | 0.038 | 0.0008 |
| Our DFT code | r2scan+rvv10 (spin) | 500 | Hg4Ni4Mn8O24 | 10.409 | 26 | −123539.57291 | 11.2362 12.8002 | −0.002 | 0.0019 |
| Our DFT code | r2scan+rvv10 (spin) | 500 | Hg4Ni4Mn8O24 | 10.413 | 26 | −123539.48242 | 11.2349 12.7157 | 0.302 | 0.0007 |
| Our DFT code | r2scan+rvv10 (spin) | 500 | Hg4Ni4Mn8O24 | 10.431 | 26 | −123539.48321 | 11.2026 12.6751 | −0.006 | 0.0019 |
| Our DFT code | r2scan+rvv10 (spin) | 500 | Hg4Ni4Mn8O24 | 10.460 | 26 | −123539.16381 | 11.1749 12.5421 | 0.526 | 0.0018 |
| Our DFT code | r2scan+rvv10 (spin) | 500 | Hg4Ni4Mn8O24 | 10.491 | 26 | −123539.16667 | 11.1200 12.4697 | 0.034 | 0.0010 |
| Our DFT code | r2scan+rvv10 (spin) | 500 | Hg4Ni4Mn8O24 | 10.494 | 26 | −123539.16673 | 11.1152 12.4631 | −0.001 | 0.0014 |
| Our DFT code | r2scan+rvv10 (spin) | 500 | Hg4Ni4Mn8O24 | 10.557 | 26 | −123538.63803 | 11.0343 12.2286 | 0.650 | 0.0022 |
| Our DFT code | r2scan+rvv10 (spin) | 500 | Hg4Ni4Mn8O24 | 10.600 | 26 | −123538.72399 | 10.9335 12.1126 | 0.251 | 0.0023 |
| Our DFT code | r2scan+rvv10 (spin) | 500 | Hg4Ni4Mn8O24 | 10.628 | 26 | −123538.77631 | 10.8674 12.0384 | −0.234 | 0.0077 |
| Our DFT code | r2scan+rvv10 (spin) | 500 | Hg4Ni4Mn8O24 | 10.621 | 26 | −123538.78543 | 10.8712 12.0400 | −0.242 | 0.0088 |
| Our DFT code | r2scan+rvv10 (spin) | 500 | Hg4Ni4Mn8O24 | 10.609 | 26 | −123538.78641 | 10.8916 12.0662 | −0.053 | 0.0041 |
| Our DFT code | r2scan+rvv10 (spin) | 500 | Hg4Ni4Mn8O24 | 10.606 | 26 | −123538.78644 | 10.8972 12.0718 | 0.008 | 0.0062 |
| Our DFT code | r2scan+rvv10 (spin) | 500 | Hg4Ni4Mn8O24 | 10.606 | 26 | −123538.78642 | 10.8972 12.0718 | 0.011 | 0.0083 |
| Our DFT code | r2scan+rvv10 (spin) | 500 | Hg4Ni4Mn8O24 | 10.607 | 26 | −123538.78643 | 10.8960 12.0706 | −0.004 | 0.0055 |
| Our DFT code | r2scan+rvv10 (spin) | 500 | Hg4Ni4Mn8O24 | 10.607 | 26 | −123538.78643 | 10.8964 12.0710 | 0.000 | 0.0057 |
| Our DFT code | r2scan+rvv10 (spin) | 500 | Hg4Ni4Mn8O24 | 10.462 | 26 | −123539.35538 | 11.1559 12.5657 | −0.074 | 0.0020 |
| Our DFT code | r2scan+rvv10 (spin) | 500 | Hg4Ni4Mn8O24 | 10.458 | 26 | −123539.35545 | 11.1633 12.5759 | −0.005 | 0.0014 |
| Our DFT code | r2scan+rvv10 (spin) | 500 | Hg4Ni4Mn8O24 | 10.526 | 26 | −123538.91889 | 11.0780 12.3554 | 0.215 | 0.0033 |
| Our DFT code | r2scan+rvv10 (spin) | 500 | Hg4Ni4Mn8O24 | 10.541 | 26 | −123538.92076 | 11.0487 12.3167 | 0.060 | 0.0135 |
| Our DFT code | r2scan+rvv10 (spin) | 500 | Hg4Ni4Mn8O24 | 10.549 | 26 | −123538.92103 | 11.0358 12.2916 | 0.017 | 0.0023 |
| Our DFT code | r2scan+rvv10 (spin) | 500 | Hg4Ni4Mn8O24 | 10.521 | 26 | −123539.04907 | 11.0772 12.3808 | −0.027 | 0.0127 |
| Our DFT code | r2scan+rvv10 (spin) | 500 | Hg4Ni4Mn8O24 | 10.519 | 26 | −123539.04960 | 11.0795 12.3871 | −0.022 | 0.0046 |
| Our DFT code | r2scan+rvv10 (spin) | 500 | Hg4Ni4Mn8O24 | 10.518 | 26 | −123539.04960 | 11.0821 12.3908 | 0.008 | 0.0064 |
| Our DFT code | r2scan+rvv10 (spin) | 500 | Hg4Ni4Mn8O24 | 10.576 | 26 | −123538.79806 | 10.9871 12.1966 | 0.157 | 0.0082 |
| Our DFT code | r2scan+rvv10 (spin) | 500 | Hg4Ni4Mn8O24 | 10.609 | 26 | −123538.81296 | 10.9177 12.1059 | −0.056 | 0.0044 |
| Our DFT code | r2scan+rvv10 (spin) | 500 | Hg4Ni4Mn8O24 | 10.624 | 26 | −123538.81517 | 10.8768 12.0552 | −0.157 | 0.0037 |
| Our DFT code | r2scan+rvv10 (spin) | 500 | Hg4Ni4Mn8O24 | 10.611 | 26 | −123538.81695 | 10.9048 12.0902 | 0.004 | 0.0060 |
